# A pull to the peak of the stress for F1-1: Ta5Sb4As5Se8N18

Its self-consistent runs, the preliminary ones and those for corrections included. Energies and band edges depend on the cutoff and k-points, and different programs and functionals share no zero
| Program | Functional | Cutoff (eV) | Cell | Å³/atom | k-points | Energy (eV) | Pressure (GPa) | Largest force (eV/Å) |
| --- | --- | --- | --- | --- | --- | --- | --- | --- |
| Our DFT code | r2scan+rvv10 | 500 | Ta5Sb4As5N18Se8 | 21.792 | 28 | −150763.21437 | 0.000 | 0.0010 |
| Our DFT code | r2scan+rvv10 | 500 | Ta5Sb4As5N18Se8 | 21.786 | 58 | −150763.19142 | 0.003 | 0.0045 |
| Our DFT code | r2scan+rvv10 | 500 | Ta5Sb4As5N18Se8 | 21.881 | 44 | −150763.18511 | 0.138 | 0.0021 |
| Our DFT code | r2scan+rvv10 | 500 | Ta5Sb4As5N18Se8 | 22.100 | 44 | −150763.17678 | −0.261 | 0.0023 |
| Our DFT code | r2scan+rvv10 | 500 | Ta5Sb4As5N18Se8 | 22.100 | 44 | −150763.17830 | −0.195 | 0.0013 |
| Our DFT code | r2scan+rvv10 | 500 | Ta5Sb4As5N18Se8 | 21.880 | 44 | −150763.17392 | 0.096 | 0.0014 |
| Our DFT code | r2scan+rvv10 | 500 | Ta5Sb4As5N18Se8 | 21.880 | 44 | −150763.18568 | 0.088 | 0.0013 |
| Our DFT code | r2scan+rvv10 | 500 | Ta5Sb4As5N18Se8 | 21.880 | 44 | −150763.18383 | 0.124 | 0.0005 |
| Our DFT code | r2scan+rvv10 | 500 | Ta5Sb4As5N18Se8 | 21.980 | 44 | −150763.18836 | −0.041 | 0.0009 |
| Our DFT code | r2scan+rvv10 | 500 | Ta5Sb4As5N18Se8 | 21.978 | 44 | −150763.18836 | −0.038 | 0.0005 |
| Our DFT code | r2scan+rvv10 | 500 | Ta5Sb4As5N18Se8 | 22.552 | 44 | −150763.15085 | −0.090 | 0.0004 |
| Our DFT code | r2scan+rvv10 | 500 | Ta5Sb4As5N18Se8 | 22.550 | 44 | −150763.15130 | −0.111 | 0.0010 |
| Our DFT code | r2scan+rvv10 | 500 | Ta5Sb4As5N18Se8 | 22.526 | 44 | −150763.15162 | −0.111 | 0.0019 |
| Our DFT code | r2scan+rvv10 | 500 | Ta5Sb4As5N18Se8 | 22.514 | 44 | −150763.15167 | −0.103 | 0.0009 |
| Our DFT code | r2scan+rvv10 | 500 | Ta5Sb4As5N18Se8 | 22.514 | 44 | −150763.15167 | −0.101 | 0.0020 |
| Our DFT code | r2scan+rvv10 | 500 | Ta5Sb4As5N18Se8 | 22.170 | 44 | −150763.17972 | −0.066 | 0.0011 |
| Our DFT code | r2scan+rvv10 | 500 | Ta5Sb4As5N18Se8 | 22.361 | 44 | −150763.16685 | −0.083 | 0.0012 |
| Our DFT code | r2scan+rvv10 | 500 | Ta5Sb4As5N18Se8 | 22.361 | 44 | −150763.16692 | −0.093 | 0.0002 |
| Our DFT code | r2scan+rvv10 | 500 | Ta5Sb4As5N18Se8 | 22.354 | 44 | −150763.16695 | −0.090 | 0.0007 |
| Our DFT code | r2scan+rvv10 | 500 | Ta5Sb4As5N18Se8 | 22.537 | 44 | −150763.15147 | −0.106 | 0.0003 |
| Our DFT code | r2scan+rvv10 | 500 | Ta5Sb4As5N18Se8 | 22.522 | 44 | −150763.15162 | −0.102 | 0.0002 |
| Our DFT code | r2scan+rvv10 | 500 | Ta5Sb4As5N18Se8 | 22.512 | 44 | −150763.15166 | −0.100 | 0.0005 |
| Our DFT code | r2scan+rvv10 | 500 | Ta5Sb4As5N18Se8 | 22.666 | 44 | −150763.13495 | −0.104 | 0.0007 |
| Our DFT code | r2scan+rvv10 | 500 | Ta5Sb4As5N18Se8 | 22.685 | 44 | −150763.13501 | −0.109 | 0.0005 |
| Our DFT code | r2scan+rvv10 | 500 | Ta5Sb4As5N18Se8 | 22.689 | 44 | −150763.13518 | −0.111 | 0.0006 |
| Our DFT code | r2scan+rvv10 | 500 | Ta5Sb4As5N18Se8 | 22.694 | 44 | −150763.13562 | −0.116 | 0.0009 |
| Our DFT code | r2scan+rvv10 | 500 | Ta5Sb4As5N18Se8 | 22.667 | 44 | −150763.13676 | −0.116 | 0.0002 |
| Our DFT code | r2scan+rvv10 | 500 | Ta5Sb4As5N18Se8 | 22.670 | 44 | −150763.13635 | −0.108 | 0.0012 |
| Our DFT code | r2scan+rvv10 | 500 | Ta5Sb4As5N18Se8 | 22.661 | 44 | −150763.13675 | −0.106 | 0.0005 |
| Our DFT code | r2scan+rvv10 | 500 | Ta5Sb4As5N18Se8 | 22.789 | 44 | −150763.11779 | −0.100 | 0.0022 |
| Our DFT code | r2scan+rvv10 | 500 | Ta5Sb4As5N18Se8 | 22.844 | 44 | −150763.11872 | −0.111 | 0.0011 |
| Our DFT code | r2scan+rvv10 | 500 | Ta5Sb4As5N18Se8 | 22.867 | 44 | −150763.11893 | −0.113 | 0.0006 |
| Our DFT code | r2scan+rvv10 | 500 | Ta5Sb4As5N18Se8 | 22.861 | 44 | −150763.11897 | −0.113 | 0.0018 |
| Our DFT code | r2scan+rvv10 | 500 | Ta5Sb4As5N18Se8 | 22.847 | 44 | −150763.11929 | −0.113 | 0.0017 |
| Our DFT code | r2scan+rvv10 | 500 | Ta5Sb4As5N18Se8 | 23.033 | 44 | −150763.10107 | −0.111 | 0.0004 |
| Our DFT code | r2scan+rvv10 | 500 | Ta5Sb4As5N18Se8 | 23.014 | 44 | −150763.10139 | −0.113 | 0.0008 |
| Our DFT code | r2scan+rvv10 | 500 | Ta5Sb4As5N18Se8 | 23.178 | 44 | −150763.08476 | −0.098 | 0.0005 |
| Our DFT code | r2scan+rvv10 | 500 | Ta5Sb4As5N18Se8 | 23.153 | 44 | −150763.08522 | −0.102 | 0.0003 |
| Our DFT code | r2scan+rvv10 | 500 | Ta5Sb4As5N18Se8 | 23.124 | 44 | −150763.08550 | −0.097 | 0.0007 |
